# A search for the first reaction for S1: MgTiH2N

Its self-consistent runs, the preliminary ones and those for corrections included. Energies and band edges depend on the cutoff and k-points, and different programs and functionals share no zero
| Program | Functional | Cutoff (eV) | Cell | Å³/atom | k-points | Energy (eV) | Pressure (GPa) | Largest force (eV/Å) |
| --- | --- | --- | --- | --- | --- | --- | --- | --- |
| VASP | r2scan+rvv10 (spin) | 500 | Mg2H4 | 9.995 | 15 | −23.35599 |  | 0.0082 |
| VASP | r2scan+rvv10 | 600 | Mg2H4 | 9.930 | 12 | −23.37812 | 0.003 | 0.0008 |
| VASP | r2scan+rvv10 | 600 | Mg2H4 | 9.930 | 45 | −23.37317 | −0.098 | 0.0004 |
| VASP | r2scan+rvv10 (spin) | 500 | Ti1N1 | 9.537 | 16 | −27.94868 |  | 0.0000 |
| VASP | r2scan+rvv10 | 600 | Ti1N1 | 9.415 | 47 | −27.94962 | 0.176 | 0.0000 |
| VASP | r2scan+rvv10 (spin) | 500 | Ti1N1 | 9.415 | 84 | −27.94027 |  | 0.0000 |
| VASP | r2scan+rvv10 | 500 | Ti1N1 | 9.415 | 84 | −27.94027 |  | 0.0000 |
| VASP | r2scan+rvv10 | 600 | Ti1N1 | 9.415 | 195 | −27.94823 | 0.200 | 0.0000 |
| VASP | r2scan+rvv10 (spin) | 500 | Mg4H16N8 | 7.296 | 11 | −158.35657 |  | 0.1968 |
| VASP | r2scan+rvv10 | 600 | Mg4H16N8 | 7.254 | 8 | −158.51492 | −0.074 | 0.0314 |
| VASP | r2scan+rvv10 | 600 | Mg4H16N8 | 7.254 | 40 | −158.51630 | −0.259 | 0.0313 |
| VASP | r2scan+rvv10 (spin) | 500 | Mg1N6Ti5 | 9.553 | 15 | −155.40790 |  | 0.2524 |
| VASP | r2scan+rvv10 | 600 | Mg1N6Ti5 | 9.433 | 30 | −155.51248 | 0.066 | 0.0237 |
| VASP | r2scan+rvv10 (spin) | 500 | Mg1N6Ti5 | 9.433 | 68 | −155.42660 |  | 0.1482 |
| VASP | r2scan+rvv10 | 500 | Mg1N6Ti5 | 9.433 | 68 | −155.42659 |  | 0.1482 |
| VASP | r2scan+rvv10 | 600 | Mg1N6Ti5 | 9.433 | 150 | −155.48753 | 0.069 | 0.0730 |
| VASP | r2scan+rvv10 (spin) | 500 | Mg1Ti4N5 | 9.561 | 17 | −127.38153 |  | 0.1536 |
| VASP | r2scan+rvv10 | 600 | Mg1Ti4N5 | 9.456 | 21 | −127.43434 | 0.006 | 0.0018 |
| VASP | r2scan+rvv10 (spin) | 500 | Mg1Ti4N5 | 9.456 | 59 | −127.37385 |  | 0.1022 |
| VASP | r2scan+rvv10 | 500 | Mg1Ti4N5 | 9.456 | 59 | −127.37385 |  | 0.1023 |
| VASP | r2scan+rvv10 | 600 | Mg1Ti4N5 | 9.456 | 93 | −127.42375 | 0.029 | 0.1513 |
| VASP | r2scan+rvv10 (spin) | 500 | Mg1N4Ti3 | 9.596 | 16 | −99.45666 |  | 0.1638 |
| VASP | r2scan+rvv10 | 600 | Mg1N4Ti3 | 9.468 | 26 | −99.52427 | 0.186 | 0.0097 |
| VASP | r2scan+rvv10 (spin) | 500 | Mg1N4Ti3 | 9.468 | 65 | −99.46184 |  | 0.0567 |
| VASP | r2scan+rvv10 | 500 | Mg1N4Ti3 | 9.468 | 65 | −99.46184 |  | 0.0572 |
| VASP | r2scan+rvv10 | 600 | Mg1N4Ti3 | 9.468 | 112 | −99.48722 | 0.289 | 0.0274 |
| VASP | r2scan+rvv10 (spin) | 500 | Mg1Ti1N2 | 9.848 | 16 | −43.43491 |  | 0.1872 |
| VASP | r2scan+rvv10 | 600 | Mg1Ti1N2 | 9.701 | 16 | −43.45314 | 0.047 | 0.0162 |
| VASP | r2scan+rvv10 | 600 | Mg1Ti1N2 | 9.701 | 60 | −43.46846 | −0.037 | 0.0320 |
| VASP | r2scan+rvv10 (spin) | 500 | Mg2Ti2N4 | 9.701 | 42 | −86.90954 |  | 0.0310 |
| VASP | r2scan+rvv10 | 500 | Mg1Ti1N2 | 9.701 | 35 | −43.45529 |  | 0.0344 |
| VASP | r2scan+rvv10 | 600 | Mg1Ti1N2 | 9.701 | 58 | −43.46813 | −0.025 | 0.0310 |
